# Phonons of RbClO4 in DFT: Rb3Er2Cl3O12

Calculated with VASP (r²SCAN+rVV10) and phonopy.

## The displacements

| Run | Atom | Displacement (Å) | Energy above the undisplaced cell (meV) | Restoring force over displacement (eV/Å²) | Electronic steps |
| --- | --- | --- | --- | --- | --- |
| 1 | Rb 1 | 0.0000 0.0168 0.0109 | 4.89 | 2.286 | 10 |
| 2 | Rb 1 | 0.0156 0.0000 −0.0125 | 3.03 | 3.240 | 10 |
| 3 | Cl 17 | 0.0000 0.0168 0.0109 | 19.89 | 76.620 | 11 |
| 4 | Cl 17 | 0.0156 0.0000 −0.0125 | 18.73 | 80.484 | 12 |
| 5 | O 33 | 0.0156 0.0000 −0.0125 | 7.47 | 15.172 | 12 |
| 6 | O 33 | −0.0156 0.0000 −0.0125 | 7.27 | 12.633 | 12 |
| 7 | O 33 | 0.0000 0.0168 0.0109 | 7.45 | 14.106 | 12 |
| 8 | O 65 | 0.0000 0.0168 0.0109 | 6.61 | 10.716 | 12 |
| 9 | O 65 | 0.0156 0.0000 −0.0125 | 4.98 | 13.824 | 12 |
| 10 | O 81 | 0.0000 0.0168 0.0109 | 7.04 | 13.568 | 12 |
| 11 | O 81 | 0.0156 0.0000 −0.0125 | 11.04 | 43.675 | 12 |
| 12 | Rb 1 | 0.0000 −0.0168 −0.0109 | 5.00 | 2.289 | 12 |
| 13 | Rb 1 | −0.0156 0.0000 0.0125 | 2.48 | 3.210 | 10 |
| 14 | Cl 17 | 0.0000 −0.0168 −0.0109 | 21.03 | 83.253 | 12 |
| 15 | Cl 17 | −0.0156 0.0000 0.0125 | 18.98 | 87.113 | 11 |
| 16 | O 33 | −0.0156 0.0000 0.0125 | 7.51 | 14.892 | 12 |
| 17 | O 33 | 0.0156 0.0000 0.0125 | 6.71 | 12.429 | 11 |
| 18 | O 33 | 0.0000 −0.0168 −0.0109 | 7.11 | 13.888 | 10 |
| 19 | O 65 | 0.0000 −0.0168 −0.0109 | 6.64 | 10.703 | 12 |
| 20 | O 65 | −0.0156 0.0000 0.0125 | 4.73 | 13.571 | 12 |
| 21 | O 81 | 0.0000 −0.0168 −0.0109 | 7.32 | 13.430 | 10 |
| 22 | O 81 | −0.0156 0.0000 0.0125 | 11.96 | 50.434 | 9 |

## The run that the report quotes

```
DAV:   5    -0.789210108195E+03   -0.34640E-02   -0.34622E-02  1240   0.401E-01    0.173E+01
DAV:   6    -0.789202535469E+03    0.75727E-02   -0.29185E-02  1280   0.256E-01    0.473E+00
DAV:   7    -0.789202435146E+03    0.10032E-03   -0.43508E-03  1488   0.126E-01    0.781E-01
DAV:   8    -0.789202445362E+03   -0.10216E-04   -0.63024E-04  1488   0.460E-02    0.549E-01
DAV:   9    -0.789202460230E+03   -0.14868E-04   -0.13018E-04  1120   0.231E-02    0.471E-01
DAV:  10    -0.789202453098E+03    0.71317E-05   -0.13136E-05   776   0.104E-02    0.318E-01
DAV:  11    -0.789202451983E+03    0.11152E-05   -0.81686E-06   720   0.807E-03
   1 F= -.78920245E+03 E0= -.78920245E+03  d E =-.352714E-23
```

```
  FREE ENERGIE OF THE ION-ELECTRON SYSTEM (eV)
  ---------------------------------------------------
  free  energy   TOTEN  =      -789.20245198 eV

  energy  without entropy=     -789.20245198  energy(sigma->0) =     -789.20245198
 POSITION                                       TOTAL-FORCE (eV/Angst)
 -----------------------------------------------------------------------------------
      3.82170      3.07908     -8.79904         0.008311     -0.023613      0.004049
     -5.31585      8.75729     -1.43937         0.009229     -0.017151      0.008552
      3.82170      3.07908     -1.43937         0.008131     -0.009741      0.004980
      3.82170      8.75729     -1.43937         0.008202     -0.005208      0.002507
     -3.82170      0.23997     -5.92031        -0.190455      0.166014      0.252360
     -3.82170      5.91818     -5.92031        -0.011343     -0.010493     -0.006054
      5.31585      0.23997     -5.92031        -0.009314     -0.015267     -0.010405
      5.31585      5.91818     -5.92031        -0.010152     -0.016635     -0.008302
     -8.39048      2.59913     -5.11921        -0.003975      0.014084      0.012420
      0.74708      8.27735      2.24047        -0.008792      0.011490      0.007393
      0.74708      2.59913     -5.11921        -0.005040      0.015198      0.009496
      0.74708      8.27735     -5.11921        -0.009539      0.016162      0.009269
     -0.74708      5.43824     -2.24047         0.009926      0.013714     -0.006019
     -0.74708     11.11645     -2.24047         0.013853      0.015276     -0.011617
     -0.74708      5.43824     -9.60014         0.011475      0.015568     -0.010866
     -0.74708     11.11645      5.11921         0.009646      0.013143     -0.005313
     -3.82170      2.59913     -5.92031        -0.190455     -0.166014      0.252360
     -3.82170      8.27735     -5.92031        -0.010152      0.016635     -0.008302
      5.31585      2.59913     -5.92031        -0.009314      0.015267     -0.010405
     -3.82170      8.27735      1.43937        -0.011343      0.010493     -0.006054
     -5.31585      5.43824     -1.43937         0.008202      0.005208      0.002507
     -5.31585     11.11645     -1.43937         0.008131      0.009741      0.004980
      3.82170      5.43824     -1.43937         0.009229      0.017151      0.008552
      3.82170     11.11645     -1.43937         0.008311      0.023613      0.004049
     -0.74708      3.07908     -2.24047         0.009646     -0.013143     -0.005313
     -0.74708      8.75729     -2.24047         0.011475     -0.015568     -0.010866
     -0.74708      3.07908     -9.60014         0.013853     -0.015276     -0.011617
      8.39048      8.75729     -2.24047         0.009926     -0.013714     -0.006019
      0.74708      0.23997    -12.47888        -0.003975     -0.014084      0.012420
      0.74708      5.91818      2.24047        -0.009539     -0.016162      0.009269
      0.74708      0.23997     -5.11921        -0.005040     -0.015198      0.009496
      0.74708      5.91818     -5.11921        -0.008792     -0.011490      0.007393
     -0.62125      1.41955     -6.65075         0.009812      0.000000      0.004727
     -0.62125      7.09777     -6.65075        -0.003735      0.001145      0.001647
      8.51630      1.41955     -6.65075         0.002720      0.000000      0.006002
     -0.62125      7.09777      0.70892        -0.003735     -0.001145      0.001647
      0.62125      4.25866     -8.06859         0.009216     -0.000210     -0.002449
     -8.51630      9.93687     -0.70892         0.005594      0.000303      0.000554
      0.62125      4.25866     -0.70892         0.005594     -0.000303      0.000554
      0.62125      9.93687     -0.70892         0.009216      0.000210     -0.002449
     -3.94752      4.25866     -2.97092        -0.001264     -0.005957      0.001240
     -3.94752      9.93687     -2.97092         0.005187     -0.001448      0.000242
      5.19003      4.25866     -2.97092         0.005187      0.001448      0.000242
      5.19003      9.93687     -2.97092        -0.001264      0.005957      0.001240
     -5.19003      1.41955     -4.38876        -0.777602      0.000000      0.459902
     -5.19003      7.09777     -4.38876        -0.007005      0.000024      0.000301
      3.94752      1.41955     -4.38876        -0.002959      0.000000     -0.003495
      3.94752      7.09777     -4.38876        -0.007005     -0.000024      0.000301
     -7.39664      1.41955     -6.91273         0.017808      0.000000      0.020733
      1.74091      7.09777      0.44695         0.012183     -0.000681      0.013850
      1.74091      1.41955     -6.91273         0.021628      0.000000      0.009132
      1.74091      7.09777     -6.91273         0.012183      0.000681      0.013850
     -1.74091      4.25866     -0.44695        -0.013109     -0.000499     -0.012691
     -1.74091      9.93687     -0.44695        -0.005505     -0.001323     -0.019910
     -1.74091      4.25866     -7.80662        -0.005505      0.001323     -0.019910
      7.39664      9.93687     -0.44695        -0.013109      0.000499     -0.012691
     -6.30969      4.25866     -3.23289        -0.014168     -0.009091      0.007706
      2.82786      9.93687      4.12678        -0.012771     -0.001723      0.012085
      2.82786      4.25866     -3.23289        -0.012771      0.001723      0.012085
      2.82786      9.93687     -3.23289        -0.014168      0.009091      0.007706
     -2.82786      1.41955     -4.12678        -0.228995      0.000000      0.050660
     -2.82786      7.09777     -4.12678         0.010556      0.001084     -0.013420
     -2.82786      1.41955    -11.48646         0.011233      0.000000     -0.017838
      6.30969      7.09777     -4.12678         0.010556     -0.001084     -0.013420
     -3.93775      1.41955     -5.06367         1.376277      0.000000     -1.044250
     -3.92218      7.09777     -5.07622        -0.007845     -0.005359      0.006782
      5.21538      1.41955     -5.07622        -0.012664      0.000000      0.017351
      5.21538      7.09777     -5.07622        -0.007845      0.005359      0.006782
     -5.21538      4.25866     -2.28346         0.021511      0.027098      0.003536
     -5.21538      9.93687     -2.28346         0.012097      0.008354     -0.006544
      3.92218      4.25866     -2.28346         0.012097     -0.008354     -0.006544
      3.92218      9.93687     -2.28346         0.021511     -0.027098      0.003536
     -0.64660      4.25866     -1.39638         0.012120     -0.000612      0.004427
     -0.64660      9.93687     -1.39638        -0.000033      0.000187      0.019512
     -0.64660      4.25866     -8.75605        -0.000033     -0.000187      0.019512
      8.49095      9.93687     -1.39638         0.012120      0.000612      0.004427
     -8.49095      1.41955     -5.96329        -0.031169      0.000000     -0.022825
      0.64660      7.09777      1.39638        -0.013198      0.004789     -0.010542
      0.64660      1.41955     -5.96329        -0.037718      0.000000     -0.014365
      0.64660      7.09777     -5.96329        -0.013198     -0.004789     -0.010542
      6.21963      1.41955     -8.54808        -0.005277      0.000000      0.009100
     -2.91792      7.09777     -1.18841        -0.012505      0.002098      0.005545
     -2.91792      1.41955     -8.54808        -0.019183      0.000000      0.027628
      6.21963      7.09777     -1.18841        -0.012505     -0.002098      0.005545
     -6.21963      4.25866     -6.17126         0.017983      0.008898     -0.015241
      2.91792      9.93687      1.18841         0.011862      0.000182     -0.002447
      2.91792      4.25866     -6.17126         0.011862     -0.000182     -0.002447
     -6.21963      9.93687      1.18841         0.017983     -0.008898     -0.015241
     -1.65085      4.25866     -4.86825         0.006509     -0.011108     -0.000498
     -1.65085      9.93687     -4.86825         0.011582     -0.001234      0.005972
      7.48670      4.25866     -4.86825         0.011582      0.001234      0.005972
     -1.65085      9.93687      2.49143         0.006509      0.011108     -0.000498
      1.65085      1.41955     -9.85110        -0.033399      0.000000      0.010847
     -7.48670      7.09777     -2.49143        -0.014326      0.001931     -0.005130
      1.65085      1.41955     -2.49143        -0.012706      0.000000     -0.007259
      1.65085      7.09777     -2.49143        -0.014326     -0.001931     -0.005130
 -----------------------------------------------------------------------------------
    total drift:                                0.000130     -0.000043      0.000410
```

## Frequencies at the wave vectors that the supercell holds, in THz

(0.500, 0.000, 0.000): 0.96 0.96 1.31 1.31 1.41 1.41 1.70 1.70 1.79 1.79 1.90 1.90 2.09 2.09 2.46 2.46 2.90 2.90 2.96 2.96 3.11 3.11 3.36 3.36 3.75 3.75 3.82 3.82 3.92 3.92 4.20 4.20 4.21 4.21 4.27 4.27 13.69 13.69 13.75 13.75 13.82 13.82 13.96 13.96 18.43 18.43 18.48 18.48 18.59 18.59 18.60 18.60 18.75 18.75 18.91 18.91 28.12 28.12 28.13 28.13 32.55 32.55 32.68 32.68 33.18 33.18 33.37 33.37 33.89 33.89 34.41 34.41

(−0.250, 0.500, 0.500): 1.17 1.17 1.26 1.26 1.61 1.61 1.69 1.69 1.96 1.96 2.19 2.19 2.44 2.44 2.49 2.49 2.87 2.87 2.91 2.91 3.18 3.18 3.20 3.20 3.63 3.63 3.74 3.74 3.92 3.92 3.98 3.98 4.20 4.20 4.31 4.31 13.70 13.70 13.76 13.76 13.83 13.83 13.86 13.86 18.40 18.40 18.43 18.43 18.60 18.60 18.61 18.61 18.87 18.87 18.89 18.89 28.12 28.12 28.13 28.13 32.22 32.22 32.56 32.56 33.20 33.20 33.44 33.44 33.96 33.96 34.72 34.72

Further known sources of error: the electrons' incomplete convergence.
